# Phonons of F1-1 in DFT: BaMgZnCd2O5

Calculated with VASP (r²SCAN+rVV10) and phonopy.

## The displacements

| Run | Atom | Displacement (Å) | Energy above the undisplaced cell (meV) | Restoring force over displacement (eV/Å²) | Electronic steps |
| --- | --- | --- | --- | --- | --- |
| 1 | O 1 | −0.0168 0.0000 −0.0109 | 1.48 | 7.240 | 13 |
| 2 | O 1 | −0.0168 0.0000 0.0109 | 1.51 | 7.233 | 13 |
| 3 | O 1 | −0.0020 0.0199 0.0000 | 1.26 | 5.355 | 13 |
| 4 | O 5 | −0.0168 0.0000 −0.0109 | 1.46 | 7.098 | 12 |
| 5 | O 5 | −0.0168 0.0000 0.0109 | 1.49 | 7.109 | 13 |
| 6 | O 5 | −0.0020 0.0199 0.0000 | 1.18 | 6.062 | 13 |
| 7 | O 17 | −0.0168 0.0000 −0.0109 | 2.23 | 10.791 | 13 |
| 8 | O 17 | −0.0168 0.0000 0.0109 | 2.18 | 10.815 | 12 |
| 9 | O 17 | −0.0020 0.0199 0.0000 | 1.79 | 8.000 | 13 |
| 10 | O 21 | −0.0168 0.0000 −0.0109 | 0.73 | 3.418 | 13 |
| 11 | O 21 | −0.0168 0.0000 0.0109 | 0.75 | 3.400 | 13 |
| 12 | O 21 | −0.0020 0.0199 0.0000 | 2.86 | 14.642 | 13 |
| 13 | O 25 | −0.0168 0.0000 −0.0109 | 2.68 | 12.295 | 13 |
| 14 | O 25 | −0.0168 0.0000 0.0109 | 2.38 | 12.342 | 13 |
| 15 | O 25 | −0.0020 0.0199 0.0000 | 2.68 | 14.398 | 12 |
| 16 | Mg 41 | −0.0168 0.0000 −0.0109 | 2.55 | 12.774 | 12 |
| 17 | Mg 41 | −0.0168 0.0000 0.0109 | 2.65 | 12.718 | 12 |
| 18 | Mg 41 | −0.0020 0.0199 0.0000 | 2.84 | 13.850 | 13 |
| 19 | Zn 49 | −0.0168 0.0000 −0.0109 | 1.72 | 8.672 | 13 |
| 20 | Zn 49 | −0.0168 0.0000 0.0109 | 1.84 | 8.651 | 13 |
| 21 | Zn 49 | −0.0020 0.0199 0.0000 | 2.83 | 13.761 | 12 |
| 22 | Cd 57 | −0.0168 0.0000 −0.0109 | 1.56 | 7.533 | 13 |
| 23 | Cd 57 | −0.0168 0.0000 0.0109 | 1.56 | 7.535 | 13 |
| 24 | Cd 57 | −0.0020 0.0199 0.0000 | 2.37 | 11.083 | 12 |
| 25 | Cd 61 | −0.0168 0.0000 −0.0109 | 1.86 | 9.059 | 12 |
| 26 | Cd 61 | −0.0168 0.0000 0.0109 | 1.86 | 9.054 | 13 |
| 27 | Cd 61 | −0.0020 0.0199 0.0000 | 1.40 | 7.036 | 12 |
| 28 | Ba 73 | −0.0168 0.0000 −0.0109 | 1.36 | 6.632 | 13 |
| 29 | Ba 73 | −0.0168 0.0000 0.0109 | 1.39 | 6.638 | 10 |
| 30 | Ba 73 | −0.0020 0.0199 0.0000 | 1.48 | 6.853 | 13 |
| 31 | O 1 | 0.0168 0.0000 0.0109 | 1.51 | 7.221 | 13 |
| 32 | O 1 | 0.0168 0.0000 −0.0109 | 1.49 | 7.223 | 13 |
| 33 | O 1 | 0.0020 −0.0199 0.0000 | 0.97 | 5.314 | 12 |
| 34 | O 5 | 0.0168 0.0000 0.0109 | 1.48 | 7.109 | 13 |
| 35 | O 5 | 0.0168 0.0000 −0.0109 | 1.46 | 7.107 | 13 |
| 36 | O 5 | 0.0020 −0.0199 0.0000 | 1.35 | 6.128 | 13 |
| 37 | O 17 | 0.0168 0.0000 0.0109 | 2.19 | 10.826 | 13 |
| 38 | O 17 | 0.0168 0.0000 −0.0109 | 2.24 | 10.792 | 12 |
| 39 | O 17 | 0.0020 −0.0199 0.0000 | 1.52 | 8.005 | 13 |
| 40 | O 21 | 0.0168 0.0000 0.0109 | 0.74 | 3.409 | 13 |
| 41 | O 21 | 0.0168 0.0000 −0.0109 | 0.71 | 3.424 | 13 |
| 42 | O 21 | 0.0020 −0.0199 0.0000 | 3.10 | 14.701 | 13 |
| 43 | O 25 | 0.0168 0.0000 0.0109 | 2.35 | 12.356 | 12 |
| 44 | O 25 | 0.0168 0.0000 −0.0109 | 2.65 | 12.307 | 13 |
| 45 | O 25 | 0.0020 −0.0199 0.0000 | 3.01 | 13.505 | 12 |
| 46 | Mg 41 | 0.0168 0.0000 0.0109 | 2.65 | 12.718 | 12 |
| 47 | Mg 41 | 0.0168 0.0000 −0.0109 | 2.55 | 12.772 | 12 |
| 48 | Mg 41 | 0.0020 −0.0199 0.0000 | 2.55 | 12.760 | 13 |
| 49 | Zn 49 | 0.0168 0.0000 0.0109 | 1.87 | 8.584 | 13 |
| 50 | Zn 49 | 0.0168 0.0000 −0.0109 | 1.71 | 8.573 | 13 |
| 51 | Zn 49 | 0.0020 −0.0199 0.0000 | 3.15 | 15.021 | 13 |
| 52 | Cd 57 | 0.0168 0.0000 0.0109 | 1.55 | 7.533 | 13 |
| 53 | Cd 57 | 0.0168 0.0000 −0.0109 | 1.55 | 7.530 | 13 |
| 54 | Cd 57 | 0.0020 −0.0199 0.0000 | 2.14 | 10.870 | 12 |
| 55 | Cd 61 | 0.0168 0.0000 0.0109 | 1.86 | 9.046 | 12 |
| 56 | Cd 61 | 0.0168 0.0000 −0.0109 | 1.86 | 9.051 | 10 |
| 57 | Cd 61 | 0.0020 −0.0199 0.0000 | 1.51 | 7.014 | 12 |
| 58 | Ba 73 | 0.0168 0.0000 0.0109 | 1.39 | 6.631 | 13 |
| 59 | Ba 73 | 0.0168 0.0000 −0.0109 | 1.35 | 6.622 | 12 |
| 60 | Ba 73 | 0.0020 −0.0199 0.0000 | 1.37 | 6.918 | 12 |

## The run that the report quotes

```
DAV:   7    -0.102534976312E+04   -0.21156E-05   -0.48567E-04  6712   0.184E-01    0.316E-02
DAV:   8    -0.102534974896E+04    0.14156E-04   -0.89786E-05  5152   0.121E-01    0.148E-02
DAV:   9    -0.102534972173E+04    0.27234E-04   -0.31146E-05  5168   0.335E-02    0.637E-03
DAV:  10    -0.102534971637E+04    0.53561E-05   -0.10436E-05  3824   0.274E-02    0.355E-03
DAV:  11    -0.102534971286E+04    0.35100E-05   -0.19416E-06  2880   0.241E-02    0.156E-03
DAV:  12    -0.102534970978E+04    0.30864E-05   -0.96853E-07  2880   0.812E-03    0.560E-04
DAV:  13    -0.102534970951E+04    0.26273E-06   -0.70485E-07  2808   0.806E-03
   1 F= -.10253497E+04 E0= -.10253497E+04  d E =-.266815E-22
```

```
  FREE ENERGIE OF THE ION-ELECTRON SYSTEM (eV)
  ---------------------------------------------------
  free  energy   TOTEN  =     -1025.34970951 eV

  energy  without entropy=    -1025.34970951  energy(sigma->0) =    -1025.34970951
 POSITION                                       TOTAL-FORCE (eV/Angst)
 -----------------------------------------------------------------------------------
     -6.93958      9.56586     -3.39548        -0.000210     -0.003901     -0.001412
    -10.40937      9.56586      1.09044        -0.000337     -0.003898     -0.001327
     -6.93958      9.56586      1.09044        -0.000224     -0.004124     -0.001404
     -3.46979      9.56586      1.09044        -0.000241     -0.003999     -0.001327
     -5.20469     11.05557     -1.15300         0.000103      0.007460     -0.001392
     -8.67448     11.05557      3.33293         0.000210      0.007487     -0.000558
    -12.14427     11.05557     -1.15300         0.000071      0.007480     -0.000579
     -8.67448     11.05557     -1.15300         0.000182      0.007482     -0.001388
     -6.93958      6.27606     -3.39596        -0.001125      0.000166     -0.001017
    -10.40937      6.27606      1.08996         0.001047      0.000030     -0.001010
     -6.93958      6.27606      1.08996         0.000357     -0.001256     -0.000960
     -3.46979      6.27606      1.08996        -0.000951     -0.001042     -0.000948
     -5.20469      7.76576     -1.15252         0.000235      0.009959     -0.001322
     -8.67448      7.76576      3.33341         0.000234      0.009995     -0.001335
    -12.14427      7.76576     -1.15252         0.000237      0.009956     -0.001495
     -8.67448      7.76576     -1.15252         0.000229      0.009982     -0.001317
     -6.93958      1.89949     -3.43935         0.034689     -0.037383      0.004837
    -10.40937      1.89949      1.04658        -0.024256     -0.031871      0.004073
     -6.93958      1.89949      1.04658         0.002605     -0.002596      0.002357
     -3.46979      1.89949      1.04658        -0.004010     -0.002549      0.002332
     -6.93958      3.99666     -1.16415        -0.000548      0.010089      0.002303
     -3.46979      3.99666     -1.16415         0.001246      0.009152      0.001275
     -6.93958      3.99666      3.32177        -0.000358      0.009909     -0.004723
    -10.40937      3.99666     -1.16415         0.001042      0.008961     -0.003644
    -13.87916     16.25816      1.03750         0.001785     -0.133695      0.011410
    -10.40937     16.25816      1.03750        -0.002602     -0.003898      0.016755
     -6.93958     16.25816      1.03750         0.000680     -0.002750      0.016717
     -3.46979     16.25816      1.03750         0.003525     -0.004641      0.017260
     -5.20469      1.07347     -1.20546         0.000838     -0.024934      0.016798
     -8.67448      1.07347      3.28046        -0.001864     -0.013240      0.015705
     -5.20469      1.07347      3.28046         0.000641     -0.023489      0.014162
     -8.67448      1.07347     -1.20546        -0.002219     -0.013775      0.018700
    -12.14427     13.33497      1.07881        -0.003081      0.000515     -0.001311
     -8.67448     13.33497      1.07881        -0.000511     -0.003793     -0.001237
     -5.20468     13.33497      1.07881        -0.000293     -0.003822     -0.001250
     -8.67448     13.33497     -3.40711         0.002431      0.000469     -0.001338
     -5.20469     15.43213     -1.19638        -0.006789      0.001532     -0.005152
     -8.67448     15.43213      3.28954         0.007517      0.001018      0.009354
    -12.14427     15.43213     -1.19638        -0.006310      0.001458      0.009712
     -8.67448     15.43213     -1.19638         0.007196      0.001503     -0.004797
     -6.93958      2.00978     -1.12276         0.005241     -0.000449     -0.021157
     -3.46979      2.00978     -1.12276        -0.003731      0.000825     -0.015929
     -6.93958      2.00978      3.36316         0.004712     -0.000342      0.010338
    -10.40937      2.00978     -1.12276        -0.003278      0.000850      0.005224
    -12.14427     15.32185      1.12020         0.018952     -0.012746     -0.004878
     -8.67448     15.32185      1.12020         0.000436      0.002519     -0.005452
     -5.20469     15.32185      1.12020        -0.000437      0.002717     -0.005457
     -8.67448     15.32185     -3.36573        -0.019297     -0.010719     -0.004814
    -12.14227      0.86729      1.12975        -0.017936      0.303703     -0.000547
     -8.67448      0.88719      1.12975        -0.005430      0.016544     -0.009091
     -5.20468      0.88719      1.12975        -0.000161      0.009444     -0.009032
     -8.67448      0.88719     -3.35618         0.009187      0.017992     -0.009275
     -6.93958     16.44444     -1.11321        -0.000178     -0.003906      0.027234
     -3.46979     16.44444     -1.11321         0.000734      0.005429     -0.008094
     -6.93958     16.44444      3.37271        -0.000246     -0.003865     -0.047273
    -10.40937     16.44444     -1.11321         0.000857      0.005400     -0.009137
    -12.14427     11.12626      1.09119         0.000215     -0.008609     -0.000085
     -8.67448     11.12626      1.09119         0.000266     -0.007515     -0.000104
     -5.20469     11.12626      1.09119         0.000273     -0.007512     -0.000111
     -8.67448     11.12626     -3.39474         0.000354     -0.008565     -0.000070
     -6.93958      9.49600     -1.15248        -0.000246      0.000122      0.000235
     -3.46979      9.49600     -1.15248        -0.000191      0.000107      0.000130
     -6.93958      9.49600      3.33345        -0.000248      0.000101      0.000261
    -10.40937      9.49600     -1.15248        -0.000174      0.000110      0.000199
    -12.14427      7.83563      1.09048         0.000176     -0.006983      0.000250
     -8.67448      7.83563      1.09048        -0.000031     -0.006750      0.000165
     -5.20469      7.83563      1.09048         0.000222     -0.006578      0.000243
     -8.67448      7.83563     -3.39544         0.000423     -0.006816      0.000163
     -6.93958      6.20536     -1.15177        -0.000364      0.000362     -0.000478
     -3.46979      6.20536     -1.15177        -0.000231      0.000544     -0.000382
     -6.93958      6.20536      3.33415        -0.000368      0.000434      0.000261
    -10.40937      6.20536     -1.15177        -0.000226      0.000610      0.000187
    -12.14427      4.09709      1.09834        -0.001749     -0.043273     -0.001452
     -8.67448      4.09709      1.09834        -0.003007     -0.006689     -0.001972
     -5.20469      4.09709      1.09834         0.000140     -0.003316     -0.001908
     -8.67448      4.09709     -3.38758         0.004414     -0.008221     -0.002030
     -6.93958     13.23453     -1.14462        -0.000110     -0.003370      0.001194
     -3.46979     13.23453     -1.14462        -0.000043     -0.000880     -0.001866
     -6.93958     13.23453      3.34131        -0.000114     -0.003807     -0.005054
    -10.40937     13.23453     -1.14462         0.000022     -0.000846     -0.001941
 -----------------------------------------------------------------------------------
    total drift:                                0.000692      0.014050      0.006241
```

## Frequencies at the wave vectors that the supercell holds, in THz

(0.500, 0.000, 0.000): 1.95 1.97 2.40 2.41 2.76 2.80 2.85 3.16 3.21 3.21 3.22 3.45 3.45 3.75 4.06 4.09 4.12 4.48 4.70 4.71 4.71 5.45 5.75 5.93 5.95 6.09 7.22 7.23 7.34 7.36 8.33 8.47 8.56 8.64 8.72 8.97 9.02 10.26 10.28 10.53 11.01 11.01 11.46 11.52 11.71 11.78 11.83 11.95 13.23 13.23 13.54 13.54 14.71 15.76 15.89 16.10 16.23 16.41 16.89 17.35

(0.250, 0.500, 0.000): 2.24 2.24 2.59 2.59 2.93 2.93 3.13 3.13 3.22 3.22 3.30 3.30 3.54 3.54 3.85 3.85 3.92 3.92 5.14 5.14 5.69 5.69 5.91 5.91 6.20 6.20 6.48 6.48 6.77 6.77 7.31 7.31 7.88 7.88 8.61 8.61 8.76 8.76 9.28 9.28 9.72 9.72 10.27 10.27 10.83 10.83 12.12 12.12 13.34 13.34 14.47 14.47 14.89 14.89 16.30 16.30 16.67 16.67 17.56 17.56

Further known sources of error: the phonons' missing dipole–dipole term.
